# Thermodynamic integration for S1: CsZnCuF4

Its self-consistent runs, the preliminary ones and those for corrections included. Energies and band edges depend on the cutoff and k-points, and different programs and functionals share no zero
| Program | Functional | Cutoff (eV) | Cell | Å³/atom | k-points | Energy (eV) | Pressure (GPa) | Largest force (eV/Å) |
| --- | --- | --- | --- | --- | --- | --- | --- | --- |
| VASP | r2scan+rvv10 | 600 | Cs4Cu4Zn4F16 | 16.087 | 10 | −291.54598 | 0.020 | 0.0103 |
| VASP | r2scan+rvv10 | 600 | Cs8Cu8Zn8F32 | 20.998 | 4 | −568.70801 | −1.366 | 2.7383 |
| VASP | r2scan+rvv10 | 600 | Cs8Cu8Zn8F32 | 18.211 | 5 | −571.32350 | −2.283 | 4.1431 |
| VASP | r2scan+rvv10 | 600 | Cs4Cu4Zn4F16 | 24.741 | 6 | −280.84408 | −2.074 | 2.4711 |
| VASP | r2scan+rvv10 | 600 | Cs8Cu8Zn8F32 | 16.276 | 3 | −581.34809 | −0.198 | 1.7297 |
| VASP | r2scan+rvv10 | 600 | Cs8Cu8Zn8F32 | 27.580 | 4 | −560.41351 | −0.701 | 3.8735 |
| VASP | r2scan+rvv10 | 600 | Cs8Cu8Zn8F32 | 24.602 | 5 | −561.96690 | −0.979 | 4.5406 |
| VASP | r2scan+rvv10 | 600 | Cs4Cu4Zn4F16 | 18.243 | 6 | −286.93429 | −2.463 | 3.7180 |
| VASP | r2scan+rvv10 | 600 | Cs8Cu8Zn8F32 | 16.767 | 3 | −577.80839 | −0.242 | 1.9838 |
| VASP | r2scan+rvv10 | 600 | Cs8Cu8Zn8F32 | 21.728 | 4 | −562.60504 | −0.151 | 4.5385 |
| VASP | r2scan+rvv10 | 600 | Cs8Cu8Zn8F32 | 17.422 | 5 | −578.28522 | −2.504 | 2.0800 |
| VASP | r2scan+rvv10 | 600 | Cs4Cu4Zn4F16 | 16.423 | 6 | −290.48852 | −0.923 | 1.3001 |
| VASP | r2scan+rvv10 | 600 | Cs8Cu8Zn8F32 | 16.902 | 3 | −578.83454 | −1.315 | 1.9321 |
| VASP | r2scan+rvv10 | 600 | Cs8Cu8Zn8F32 | 25.678 | 4 | −558.17271 | −0.475 | 3.6990 |
